# A search for hops corrected by DFT for ScAlO3: Ce3Sc5Al8O24

Its self-consistent runs
| Program | Functional | Cutoff (eV) | Cell | Å³/atom | k-points | Energy (eV) | Pressure (GPa) | Largest force (eV/Å) |
| --- | --- | --- | --- | --- | --- | --- | --- | --- |
| VASP | r2scan+rvv10 (charge -3) | 600 | Sc15Al16O48 | 9.322 | 1 | −844.25312 | 7.612 | 1.3712 |
| VASP | r2scan+rvv10 (charge -3) | 600 | Sc15Al16O48 | 9.322 | 1 | −843.99220 | 8.023 | 1.9607 |
| VASP | r2scan+rvv10 (charge -3) | 600 | Sc15Al16O48 | 9.322 | 1 | −844.49470 | 7.769 | 0.3986 |
| VASP | r2scan+rvv10 (charge -3) | 600 | Sc15Al16O48 | 9.322 | 1 | −844.49707 | 7.711 | 0.4264 |
| VASP | r2scan+rvv10 (charge -3) | 600 | Sc15Al16O48 | 9.322 | 1 | −840.67754 | 10.014 | 0.6054 |
| VASP | r2scan+rvv10 (charge -3) | 600 | Sc15Al16O48 | 9.322 | 1 | −840.72802 | 10.181 | 0.4208 |
| VASP | r2scan+rvv10 (charge -3) | 600 | Sc15Al16O48 | 9.322 | 1 | −840.75930 | 10.104 | 0.0981 |
| VASP | r2scan+rvv10 (charge -3) | 600 | Sc15Al16O48 | 9.322 | 1 | −840.88509 | 9.949 | 1.4262 |
| VASP | r2scan+rvv10 (charge -3) | 600 | Sc15Al16O48 | 9.322 | 1 | −840.56888 | 10.217 | 0.4424 |
| VASP | r2scan+rvv10 (charge -3) | 600 | Sc15Al16O48 | 9.322 | 1 | −840.62748 | 10.438 | 0.2810 |
| VASP | r2scan+rvv10 (charge -3) | 600 | Sc15Al16O48 | 9.322 | 1 | −840.73813 | 10.379 | 1.2746 |
| VASP | r2scan+rvv10 (charge -3) | 600 | Sc15Al16O48 | 9.322 | 1 | −840.36747 | 9.963 | 0.5731 |
| VASP | r2scan+rvv10 (charge -3) | 600 | Sc15Al16O48 | 9.322 | 1 | −840.40560 | 10.108 | 0.4371 |
| VASP | r2scan+rvv10 (charge -3) | 600 | Sc15Al16O48 | 9.322 | 1 | −840.51292 | 10.033 | 1.2608 |
